# A pull to the peak of the stress for F1-1: MgHg2B12O21

Its self-consistent runs, the preliminary ones and those for corrections included. Energies and band edges depend on the cutoff and k-points, and different programs and functionals share no zero. A gap that is reported also takes in k-points off these meshes
| Program | Functional | Cutoff (eV) | Cell | Å³/atom | k-points | Energy (eV) | Band edges on its mesh (eV) | Pressure (GPa) | Largest force (eV/Å) |
| --- | --- | --- | --- | --- | --- | --- | --- | --- | --- |
| Our DFT code | r2scan+rvv10 | 500 | Mg1Hg2B12O21 | 10.572 | 19 | −43415.85141 | 4.0962 6.8388 | −0.004 | 0.0048 |
| Our DFT code | r2scan+rvv10 | 500 | Mg1Hg2B12O21 | 10.572 | 58 | −43415.85138 | 4.0962 6.8389 | −0.003 | 0.0045 |
| Our DFT code | r2scan+rvv10 | 500 | Mg1Hg2B12O21 | 10.618 | 23 | −43415.84684 | 4.0247 6.7859 | 0.045 | 0.0012 |
| Our DFT code | r2scan+rvv10 | 500 | Mg1Hg2B12O21 | 10.724 | 23 | −43415.83811 | 3.9168 6.6698 | −0.607 | 0.0020 |
| Our DFT code | r2scan+rvv10 | 500 | Mg1Hg2B12O21 | 10.724 | 23 | −43415.83306 | 3.8870 6.6055 | −0.813 | 0.0016 |
| Our DFT code | r2scan+rvv10 | 500 | Mg1Hg2B12O21 | 10.617 | 23 | −43415.83577 | 4.0274 6.8035 | −0.012 | 0.0015 |
| Our DFT code | r2scan+rvv10 | 500 | Mg1Hg2B12O21 | 10.617 | 23 | −43415.83648 | 4.0036 6.7755 | 0.077 | 0.0010 |
| Our DFT code | r2scan+rvv10 | 500 | Mg1Hg2B12O21 | 10.617 | 23 | −43415.83930 | 4.0353 6.7869 | 0.250 | 0.0010 |
| Our DFT code | r2scan+rvv10 | 500 | Mg1Hg2B12O21 | 10.635 | 23 | −43415.84750 | 4.0050 6.7627 | −0.109 | 0.0011 |
| Our DFT code | r2scan+rvv10 | 500 | Mg1Hg2B12O21 | 10.821 | 23 | −43415.79913 | 3.7458 6.5509 | −0.339 | 0.0008 |
| Our DFT code | r2scan+rvv10 | 500 | Mg1Hg2B12O21 | 10.810 | 23 | −43415.79985 | 3.7485 6.5615 | −0.350 | 0.0011 |
| Our DFT code | r2scan+rvv10 | 500 | Mg1Hg2B12O21 | 10.802 | 23 | −43415.79995 | 3.7546 6.5711 | −0.324 | 0.0009 |
| Our DFT code | r2scan+rvv10 | 500 | Mg1Hg2B12O21 | 10.800 | 23 | −43415.79997 | 3.7563 6.5735 | −0.317 | 0.0007 |
| Our DFT code | r2scan+rvv10 | 500 | Mg1Hg2B12O21 | 11.008 | 23 | −43415.69209 | 3.4704 6.3463 | −0.709 | 0.0017 |
| Our DFT code | r2scan+rvv10 | 500 | Mg1Hg2B12O21 | 10.933 | 23 | −43415.69650 | 3.5320 6.4170 | −0.545 | 0.0021 |
| Our DFT code | r2scan+rvv10 | 500 | Mg1Hg2B12O21 | 10.869 | 23 | −43415.69788 | 3.5899 6.4878 | −0.438 | 0.0013 |
| Our DFT code | r2scan+rvv10 | 500 | Mg1Hg2B12O21 | 10.863 | 23 | −43415.69790 | 3.5961 6.4945 | −0.402 | 0.0014 |
| Our DFT code | r2scan+rvv10 | 500 | Mg1Hg2B12O21 | 10.901 | 23 | −43415.57297 | 3.5150 6.4408 | −0.985 | 0.0014 |
| Our DFT code | r2scan+rvv10 | 500 | Mg1Hg2B12O21 | 10.886 | 23 | −43415.58294 | 3.5360 6.4409 | −0.675 | 0.0007 |
| Our DFT code | r2scan+rvv10 | 500 | Mg1Hg2B12O21 | 10.737 | 23 | −43415.58761 | 3.7099 6.6300 | −0.342 | 0.0017 |
| Our DFT code | r2scan+rvv10 | 500 | Mg1Hg2B12O21 | 10.773 | 23 | −43415.58777 | 3.6692 6.5853 | −0.449 | 0.0008 |
| Our DFT code | r2scan+rvv10 | 500 | Mg1Hg2B12O21 | 10.764 | 23 | −43415.58784 | 3.6796 6.5968 | −0.431 | 0.0011 |
| Our DFT code | r2scan+rvv10 | 500 | Mg1Hg2B12O21 | 10.637 | 23 | −43415.42436 | 3.8189 6.7463 | −0.023 | 0.0022 |
| Our DFT code | r2scan+rvv10 | 500 | Mg1Hg2B12O21 | 11.002 | 23 | −43415.44299 | 3.4040 6.2519 | −0.980 | 0.0010 |
| Our DFT code | r2scan+rvv10 | 500 | Mg1Hg2B12O21 | 10.883 | 23 | −43415.45366 | 3.5392 6.3983 | −0.738 | 0.0012 |
| Our DFT code | r2scan+rvv10 | 500 | Mg1Hg2B12O21 | 10.802 | 23 | −43415.45525 | 3.6366 6.5017 | −0.557 | 0.0020 |
| Our DFT code | r2scan+rvv10 | 500 | Mg1Hg2B12O21 | 10.831 | 23 | −43415.45543 | 3.6019 6.4634 | −0.632 | 0.0014 |
| Our DFT code | r2scan+rvv10 | 500 | Mg1Hg2B12O21 | 10.878 | 23 | −43415.27264 | 3.5215 6.3081 | −0.616 | 0.0018 |
| Our DFT code | r2scan+rvv10 | 500 | Mg1Hg2B12O21 | 10.909 | 23 | −43415.28028 | 3.4806 6.2703 | −0.703 | 0.0012 |
| Our DFT code | r2scan+rvv10 | 500 | Mg1Hg2B12O21 | 10.957 | 23 | −43415.30505 | 3.4233 6.2326 | −0.983 | 0.0015 |
| Our DFT code | r2scan+rvv10 | 500 | Mg1Hg2B12O21 | 10.955 | 23 | −43415.30195 | 3.4583 6.3339 | −1.664 | 0.0018 |
| Our DFT code | r2scan+rvv10 | 500 | Mg1Hg2B12O21 | 10.902 | 23 | −43415.32790 | 3.5016 6.3399 | −0.974 | 0.0019 |
| Our DFT code | r2scan+rvv10 | 500 | Mg1Hg2B12O21 | 10.839 | 23 | −43415.34033 | 3.5861 6.4375 | −0.765 | 0.0014 |
| Our DFT code | r2scan+rvv10 | 500 | Mg1Hg2B12O21 | 10.589 | 23 | −43415.35270 | 3.9423 6.8725 | 0.051 | 0.0008 |
| Our DFT code | r2scan+rvv10 | 500 | Mg1Hg2B12O21 | 10.688 | 23 | −43415.35702 | 3.7973 6.6891 | −0.251 | 0.0010 |
| Our DFT code | r2scan+rvv10 | 500 | Mg1Hg2B12O21 | 10.671 | 23 | −43415.35739 | 3.8219 6.7193 | −0.201 | 0.0012 |
| Our DFT code | r2scan+rvv10 | 500 | Mg1Hg2B12O21 | 10.669 | 23 | −43415.35740 | 3.8248 6.7230 | −0.196 | 0.0011 |
| Our DFT code | r2scan+rvv10 | 500 | Mg1Hg2B12O21 | 10.800 | 23 | −43415.52747 | 3.6406 6.5310 | −0.556 | 0.0013 |
| Our DFT code | r2scan+rvv10 | 500 | Mg1Hg2B12O21 | 10.784 | 23 | −43415.52760 | 3.6602 6.5526 | −0.506 | 0.0007 |
| Our DFT code | r2scan+rvv10 | 500 | Mg1Hg2B12O21 | 10.857 | 23 | −43415.36965 | 3.5632 6.3920 | −0.662 | 0.0018 |
| Our DFT code | r2scan+rvv10 | 500 | Mg1Hg2B12O21 | 10.873 | 23 | −43415.37008 | 3.5427 6.3722 | −0.726 | 0.0020 |
| Our DFT code | r2scan+rvv10 | 500 | Mg1Hg2B12O21 | 10.876 | 23 | −43415.37021 | 3.5398 6.3698 | −0.738 | 0.0011 |
| Our DFT code | r2scan+rvv10 | 500 | Mg1Hg2B12O21 | 10.854 | 23 | −43415.41432 | 3.5714 6.4182 | −0.693 | 0.0008 |
| Our DFT code | r2scan+rvv10 | 500 | Mg1Hg2B12O21 | 10.897 | 23 | −43415.32415 | 3.5073 6.3177 | −0.754 | 0.0018 |
| Our DFT code | r2scan+rvv10 | 500 | Mg1Hg2B12O21 | 10.895 | 23 | −43415.32584 | 3.5084 6.3212 | −0.736 | 0.0014 |
| Our DFT code | r2scan+rvv10 | 500 | Mg1Hg2B12O21 | 10.832 | 23 | −43415.35500 | 3.5913 6.4558 | −0.680 | 0.0008 |
| Our DFT code | r2scan+rvv10 | 500 | Mg1Hg2B12O21 | 10.746 | 23 | −43415.32852 | 3.7344 6.6878 | −1.022 | 0.0016 |
| Our DFT code | r2scan+rvv10 | 500 | Mg1Hg2B12O21 | 10.739 | 23 | −43415.36544 | 3.7191 6.6085 | −0.338 | 0.0010 |
| Our DFT code | r2scan+rvv10 | 500 | Mg1Hg2B12O21 | 10.700 | 23 | −43415.36753 | 3.7746 6.6754 | −0.209 | 0.0008 |
| Our DFT code | r2scan+rvv10 | 500 | Mg1Hg2B12O21 | 10.678 | 23 | −43415.36804 | 3.8084 6.7168 | −0.154 | 0.0020 |
| Our DFT code | r2scan+rvv10 | 500 | Mg1Hg2B12O21 | 10.681 | 23 | −43415.36802 | 3.8030 6.7100 | −0.166 | 0.0015 |
